# More states and competing phases in DFT: K7Na7Tl7Ag7Hg8O18

DFT here is VASP in r²SCAN+rVV10.

KNaTlAgHg2O3, as DFT relaxed it:
Pm; a 5.891, b 3.502, c 7.777, α 90.0, β 102.1, γ 90.0
K 1b 0.632 0.500 0.622
Na 1a 0.577 0.000 0.991
Tl 1a 0.153 0.000 0.660
Ag 1a 0.244 0.000 0.307
Hg 1b 0.083 0.500 0.015
Hg 1b 0.857 0.500 0.287
O 1b 0.349 0.500 0.847
O 1a 0.622 0.000 0.322
O 1a 0.891 0.000 0.833
K has 5 O at 2.65–2.91 Å; Na has 4 O at 2.34–2.53 Å; Tl has 3 O at 2.25–2.41 Å; Ag has 1 O at 2.21 Å; Hg has 2 or 3 O at 2.25–2.39 Å.

The relaxation of KNaTlAgHg2O3 on the coarser k-mesh, printed by the script:
step   energy/eV  volume/Å³  force/(eV/Å)  pressure/GPa  cycles
   1  -204.52108     155.39        0.2507         1.107      10
   2  -204.52077    158.518          0.26        -0.216      13
   3  -204.54056    156.892        0.0205         0.085      13
   4  -204.54089    156.882        0.0071         0.058      13

VASP's OSZICAR for KNaTlAgHg2O3, on the final 7×4×3 k-mesh:
       N       E                     dE             d eps       ncg     rms          rms(c)
DAV:   1    -0.204585727654E+03   -0.20459E+03   -0.20265E+00  4996   0.151E+01    0.204E+00
DAV:   2    -0.204539300732E+03    0.46427E-01   -0.24990E-01  6376   0.582E+00    0.108E+00
DAV:   3    -0.204538000889E+03    0.12998E-02   -0.26445E-02  5812   0.208E+00    0.641E-01
DAV:   4    -0.204537118879E+03    0.88201E-03   -0.77764E-03  6064   0.765E-01    0.169E-01
DAV:   5    -0.204537060470E+03    0.58409E-04   -0.98552E-04  6404   0.420E-01    0.998E-02
DAV:   6    -0.204537033349E+03    0.27121E-04   -0.17115E-04  6432   0.151E-01    0.574E-02
DAV:   7    -0.204537015681E+03    0.17668E-04   -0.28347E-05  4984   0.540E-02    0.250E-02
DAV:   8    -0.204537014106E+03    0.15753E-05   -0.70928E-06  3592   0.349E-02
   1 F= -.20453701E+03 E0= -.20453701E+03  d E =-.413747E-13

K2Na2Tl2Ag2Hg2O5, as DFT relaxed it:
P1; a 5.966, b 6.120, c 8.247, α 109.0, β 108.1, γ 96.6
K 0.864 0.173 0.974
K 0.662 0.782 0.152
Na 0.440 0.235 0.171
Na 0.052 0.238 0.398
Tl 0.243 0.704 0.335
Tl 0.306 0.227 0.766
Ag 0.466 0.658 0.696
Ag 0.663 0.280 0.613
Hg 0.050 0.697 0.894
Hg 0.830 0.679 0.546
O 0.140 0.954 0.191
O 0.401 0.956 0.893
O 0.847 0.473 0.276
O 0.247 0.464 0.026
O 0.909 0.056 0.558
K has 4 or 5 O at 2.56–2.98 Å; Na has 3 or 4 O at 2.24–2.42 Å; Tl has 3 O at 2.25–2.50 Å; Ag has 1 O at 2.17–2.18 Å; Hg has 2 or 3 O at 2.21–2.48 Å; Ag–Ag contacts of 2.70 Å; Tl–Ag contacts of 2.83 Å.

The relaxation of K2Na2Tl2Ag2Hg2O5 on the coarser k-mesh, printed by the script:
step   energy/eV  volume/Å³  force/(eV/Å)  pressure/GPa  cycles
   1  -304.50003    262.361        0.2217         0.805       8
   2  -304.48543    267.628        0.2098        -0.114      12
   3  -304.52588    261.336        0.0508         0.274      13
   4  -304.52817    263.119        0.0287         0.012      13
   5  -304.52923    262.667        0.0198         0.071      13
   6  -304.52528    261.643        0.0514         0.158      13
   7  -304.52923    262.563        0.0114         0.062      13

VASP's OSZICAR for K2Na2Tl2Ag2Hg2O5, on the final 4×4×3 k-mesh:
       N       E                     dE             d eps       ncg     rms          rms(c)
DAV:   1    -0.304659380978E+03   -0.30466E+03   -0.31213E+00  7696   0.155E+01    0.315E+00
DAV:   2    -0.304529334393E+03    0.13005E+00   -0.46943E-01  8744   0.811E+00    0.137E+00
DAV:   3    -0.304530932532E+03   -0.15981E-02   -0.93671E-02  9248   0.268E+00    0.865E-01
DAV:   4    -0.304530085920E+03    0.84661E-03   -0.15643E-02  9384   0.101E+00    0.297E-01
DAV:   5    -0.304529720661E+03    0.36526E-03   -0.23468E-03  9808   0.424E-01    0.115E-01
DAV:   6    -0.304529721067E+03   -0.40565E-06   -0.40398E-04  9048   0.157E-01    0.717E-02
DAV:   7    -0.304529695575E+03    0.25492E-04   -0.69575E-05  8400   0.659E-02    0.378E-02
DAV:   8    -0.304529688673E+03    0.69023E-05   -0.18097E-05  5472   0.466E-02    0.100E-02
DAV:   9    -0.304529692718E+03   -0.40451E-05   -0.37346E-06  3688   0.235E-02
   1 F= -.30452969E+03 E0= -.30452969E+03  d E =-.170544E-32

KNaTlAgO2, as DFT relaxed it:
Cm; a 12.255, b 3.627, c 5.607, α 90.0, β 111.4, γ 90.0
K 2a 0.582 0.000 0.568
Na 2a 0.807 0.000 0.344
Tl 2a 0.855 0.500 0.853
Ag 2a 0.591 0.500 0.077
O 2a 0.717 0.500 0.434
O 2a 0.957 0.000 0.724
K has 4 O at 2.72–2.73 Å; Na has 3 O at 2.25–2.27 Å; Tl has 3 O at 2.35–2.45 Å; Ag has 2 O at 2.03–2.06 Å.

The relaxation of KNaTlAgO2 on the coarser k-mesh, printed by the script:
step   energy/eV  volume/Å³  force/(eV/Å)  pressure/GPa  cycles
   1  -100.31792    116.765        0.2147         0.058      11
   2  -100.31618    114.444        0.2064         0.687      12
   3  -100.32168    116.077        0.0056         0.001      14

VASP's OSZICAR for KNaTlAgO2, on the final 7×5×4 k-mesh:
       N       E                     dE             d eps       ncg     rms          rms(c)
DAV:   1    -0.100351553674E+03   -0.10035E+03   -0.12791E+00  8936   0.137E+01    0.162E+00
DAV:   2    -0.100322534633E+03    0.29019E-01   -0.14544E-01 10968   0.612E+00    0.652E-01
DAV:   3    -0.100321603278E+03    0.93136E-03   -0.20285E-02  9064   0.158E+00    0.380E-01
DAV:   4    -0.100321425915E+03    0.17736E-03   -0.45590E-03 10176   0.735E-01    0.140E-01
DAV:   5    -0.100321358455E+03    0.67460E-04   -0.56144E-04 11100   0.274E-01    0.509E-02
DAV:   6    -0.100321340393E+03    0.18062E-04   -0.83766E-05  9592   0.109E-01    0.276E-02
DAV:   7    -0.100321330694E+03    0.96984E-05   -0.21810E-05  9344   0.473E-02    0.102E-02
DAV:   8    -0.100321331778E+03   -0.10836E-05   -0.32622E-06  5576   0.303E-02
   1 F= -.10032133E+03 E0= -.10032133E+03  d E =-.799913E-21

KNaTlHgO2, as DFT relaxed it:
Pm; a 6.186, b 3.447, c 11.120, α 90.0, β 98.8, γ 90.0
K 1b 0.880 0.500 0.349
K 1a 0.869 0.000 0.817
Na 1b 0.630 0.500 0.577
Na 1b 0.415 0.500 0.840
Tl 1a 0.619 0.000 0.082
Tl 1b 0.128 0.500 0.075
Hg 1a 0.366 0.000 0.321
Hg 1a 0.176 0.000 0.600
O 1a 0.864 0.000 0.526
O 1a 0.479 0.000 0.688
O 1a 0.263 0.000 0.954
O 1b 0.753 0.500 0.965
K has 2 or 4 O at 2.56–2.67 Å; Na has 4 or 5 O at 2.33–2.49 Å; Tl has 3 O at 2.38–2.45 Å; Hg has 0 or 2 O at 1.98 Å.

The relaxation of KNaTlHgO2 on the coarser k-mesh, printed by the script:
step   energy/eV  volume/Å³  force/(eV/Å)  pressure/GPa  cycles
   1  -260.90461    235.153        0.2277         0.303      10
   2  -260.89405    239.885        0.2171        -0.359      13
   3  -260.91444    234.618        0.0464         0.094      13
   4  -260.91541    234.432        0.0248         0.035      14
   5  -260.91549    234.338        0.0109         0.026      14

VASP's OSZICAR for KNaTlHgO2, on the final 7×4×2 k-mesh:
       N       E                     dE             d eps       ncg     rms          rms(c)
DAV:   1    -0.260964471607E+03   -0.26096E+03   -0.24775E+00  5248   0.163E+01    0.241E+00
DAV:   2    -0.260926138691E+03    0.38333E-01   -0.24429E-01  6344   0.588E+00    0.105E+00
DAV:   3    -0.260926056368E+03    0.82323E-04   -0.42056E-02  6032   0.171E+00    0.716E-01
DAV:   4    -0.260925979751E+03    0.76617E-04   -0.83149E-03  6656   0.695E-01    0.286E-01
DAV:   5    -0.260925769187E+03    0.21056E-03   -0.15745E-03  6720   0.450E-01    0.148E-01
DAV:   6    -0.260925648190E+03    0.12100E-03   -0.40441E-04  5744   0.189E-01    0.565E-02
DAV:   7    -0.260925633890E+03    0.14299E-04   -0.13007E-04  5424   0.718E-02    0.320E-02
DAV:   8    -0.260925625308E+03    0.85824E-05   -0.18885E-05  3992   0.439E-02    0.761E-03
DAV:   9    -0.260925634590E+03   -0.92824E-05   -0.24292E-06  2528   0.218E-02    0.297E-03
DAV:  10    -0.260925634194E+03    0.39626E-06   -0.11530E-06  2496   0.135E-02
   1 F= -.26092563E+03 E0= -.26092563E+03  d E =-.473013E-27

KNaTlHgO3, as DFT relaxed it:
P-1; a 3.487, b 8.252, c 8.762, α 86.1, β 89.0, γ 86.2
K 2i 0.426 0.340 0.594
Na 2i 0.561 0.578 0.838
Tl 2i 0.976 0.152 0.919
Hg 2i 0.013 0.868 0.661
O 2i 0.057 0.628 0.664
O 2i 0.969 0.110 0.668
O 2i 0.451 0.315 0.923
K has 6 O at 2.60–2.88 Å; Na has 4 O at 2.30–2.34 Å; Tl has 3 O at 2.20–2.25 Å; Hg has 2 O at 1.98–2.00 Å.

The relaxation of KNaTlHgO3 on the coarser k-mesh, printed by the script:
step   energy/eV  volume/Å³  force/(eV/Å)  pressure/GPa  cycles
   1  -275.02767    251.015         0.321         0.806      11
   2  -275.01428    256.062        0.3251         0.005      15
   3   -275.0556    250.683        0.0261         0.113      13
   4  -275.05601     250.98        0.0089         0.026      13

VASP's OSZICAR for KNaTlHgO3, on the final 7×3×3 k-mesh:
       N       E                     dE             d eps       ncg     rms          rms(c)
DAV:   1    -0.275162623526E+03   -0.27516E+03   -0.24971E+00  7288   0.144E+01    0.298E+00
DAV:   2    -0.275061557846E+03    0.10107E+00   -0.36495E-01  9664   0.621E+00    0.955E-01
DAV:   3    -0.275061738409E+03   -0.18056E-03   -0.43150E-02  8880   0.187E+00    0.820E-01
DAV:   4    -0.275060816456E+03    0.92195E-03   -0.46651E-03 10216   0.611E-01    0.358E-01
DAV:   5    -0.275060355627E+03    0.46083E-03   -0.12157E-03  9248   0.287E-01    0.860E-02
DAV:   6    -0.275060302435E+03    0.53192E-04   -0.18120E-04  9648   0.114E-01    0.743E-02
DAV:   7    -0.275060250549E+03    0.51886E-04   -0.21049E-05  6224   0.438E-02    0.217E-02
DAV:   8    -0.275060225273E+03    0.25276E-04   -0.54444E-06  4560   0.231E-02    0.572E-03
DAV:   9    -0.275060226537E+03   -0.12647E-05   -0.19669E-06  4160   0.165E-02
   1 F= -.27506023E+03 E0= -.27506023E+03  d E =-.781159-104

KNaTl2HgO4, as DFT relaxed it:
P21/m; a 6.226, b 3.376, c 13.813, α 90.0, β 102.8, γ 90.0
K 2e 0.628 0.250 0.606
Na 2e 0.114 0.250 0.197
Tl 2e 0.125 0.750 0.608
Tl 2e 0.590 0.750 0.177
Hg 2e 0.776 0.750 0.019
O 2e 0.483 0.750 0.727
O 2e 0.788 0.750 0.488
O 2e 0.958 0.750 0.296
O 2e 0.184 0.750 0.089
K has 6 O at 2.63–2.69 Å; Na has 5 O at 2.36–2.50 Å; Tl has 4 or 6 O at 2.25–2.55 Å; Hg has 3 O at 2.31–2.51 Å; Tl–Hg contacts of 2.68 Å.

The relaxation of KNaTl2HgO4 on the coarser k-mesh, printed by the script:
step   energy/eV  volume/Å³  force/(eV/Å)  pressure/GPa  cycles
   1  -395.65278    279.531        0.2847         1.863      12
   2  -395.69645    282.987        0.0208         0.096      15
   3  -395.69674    283.155        0.0055         0.004      17

VASP's OSZICAR for KNaTl2HgO4, on the final 7×4×2 k-mesh:
       N       E                     dE             d eps       ncg     rms          rms(c)
DAV:   1    -0.395785972321E+03   -0.39579E+03   -0.38473E+00  7912   0.174E+01    0.269E+00
DAV:   2    -0.395705720965E+03    0.80251E-01   -0.50053E-01  9380   0.742E+00    0.153E+00
DAV:   3    -0.395699495107E+03    0.62259E-02   -0.74118E-02  9544   0.253E+00    0.760E-01
DAV:   4    -0.395697378415E+03    0.21167E-02   -0.16113E-02  9132   0.823E-01    0.322E-01
DAV:   5    -0.395697169684E+03    0.20873E-03   -0.30760E-03  9352   0.457E-01    0.202E-01
DAV:   6    -0.395697126116E+03    0.43569E-04   -0.39628E-04  8964   0.200E-01    0.136E-01
DAV:   7    -0.395696971991E+03    0.15412E-03   -0.19850E-04  8552   0.904E-02    0.200E-02
DAV:   8    -0.395696978397E+03   -0.64057E-05   -0.42907E-05  7328   0.541E-02    0.195E-02
DAV:   9    -0.395696968575E+03    0.98219E-05   -0.29482E-06  4072   0.263E-02    0.747E-03
DAV:  10    -0.395696966713E+03    0.18617E-05   -0.18410E-06  3712   0.144E-02
   1 F= -.39569697E+03 E0= -.39569697E+03  d E =-.337544E-23

K3Na3Tl2Ag3Hg3O7, as DFT relaxed it:
P1; a 7.063, b 11.379, c 11.425, α 110.2, β 98.0, γ 107.0
K 0.053 0.009 0.813
K 0.649 0.878 0.281
K 0.409 0.813 0.510
K 0.555 0.010 0.806
K 0.358 0.601 0.019
K 0.084 0.847 0.234
Na 0.744 0.256 0.147
Na 0.404 0.450 0.441
Na 0.524 0.213 0.363
Na 0.244 0.255 0.144
Na 0.910 0.462 0.448
Na 0.023 0.213 0.363
Tl 0.921 0.804 0.503
Tl 0.848 0.994 0.067
Tl 0.352 0.990 0.066
Tl 0.302 0.636 0.713
Ag 0.696 0.729 0.900
Ag 0.812 0.541 0.965
Ag 0.791 0.635 0.671
Ag 0.918 0.450 0.743
Ag 0.507 0.444 0.734
Ag 0.091 0.733 0.901
Hg 0.295 0.139 0.573
Hg 0.664 0.526 0.226
Hg 0.945 0.322 0.927
Hg 0.822 0.153 0.585
Hg 0.176 0.542 0.259
Hg 0.442 0.303 0.899
O 0.167 0.079 0.210
O 0.515 0.660 0.593
O 0.914 0.158 0.992
O 0.775 0.994 0.625
O 0.595 0.393 0.302
O 0.732 0.655 0.142
O 0.857 0.307 0.535
O 0.669 0.079 0.213
O 0.069 0.686 0.598
O 0.418 0.158 0.994
O 0.245 0.985 0.621
O 0.080 0.382 0.297
O 0.302 0.712 0.244
O 0.348 0.294 0.523
K has 2 to 5 O at 2.49–2.92 Å; Na has 4 or 5 O at 2.23–2.54 Å; Tl has 2 or 3 O at 2.18–2.70 Å; Ag has 1 or 2 O at 2.16–3.29 Å (uncounted ones from 3.36); Hg has 1 or 2 O at 1.96–2.24 Å; Ag–Ag contacts of 2.69–2.72 Å; Tl–Ag contacts of 2.72–2.75 Å.

The relaxation of K3Na3Tl2Ag3Hg3O7 on the coarser k-mesh, printed by the script:
step   energy/eV  volume/Å³  force/(eV/Å)  pressure/GPa  cycles
   1  -800.25338    797.843        0.3238         0.246      10
   2  -800.23314     781.98        0.3305         1.008      14
   3  -800.29983    793.829        0.0369         0.036      13

VASP's OSZICAR for K3Na3Tl2Ag3Hg3O7, on the final 4×3×3 k-mesh:
       N       E                     dE             d eps       ncg     rms          rms(c)
DAV:   1    -0.800636232494E+03   -0.80064E+03   -0.88448E+00 14384   0.170E+01    0.502E+00
DAV:   2    -0.800352898860E+03    0.28333E+00   -0.12519E+00 16952   0.878E+00    0.208E+00
DAV:   3    -0.800344663120E+03    0.82357E-02   -0.22459E-01 18432   0.289E+00    0.130E+00
DAV:   4    -0.800339475381E+03    0.51877E-02   -0.44528E-02 17968   0.109E+00    0.556E-01
DAV:   5    -0.800337437580E+03    0.20378E-02   -0.68630E-03 18128   0.476E-01    0.204E-01
DAV:   6    -0.800337262028E+03    0.17555E-03   -0.15728E-03 17768   0.197E-01    0.142E-01
DAV:   7    -0.800337122804E+03    0.13922E-03   -0.32883E-04 15984   0.763E-02    0.813E-02
DAV:   8    -0.800337039969E+03    0.82835E-04   -0.91372E-05 12264   0.621E-02    0.173E-02
DAV:   9    -0.800337034742E+03    0.52277E-05   -0.22617E-05  8368   0.327E-02
   1 F= -.80033703E+03 E0= -.80033703E+03  d E =-.895351E-43

K3Na2Tl3Ag3Hg3O7, as DFT relaxed it:
P1; a 7.889, b 9.285, c 11.623, α 72.3, β 79.3, γ 87.4
K 0.769 0.047 0.168
K 0.593 0.747 0.415
K 0.566 0.408 0.460
K 0.357 0.222 0.718
K 0.508 0.330 0.930
K 0.580 0.870 0.011
Na 0.003 0.811 0.399
Na 0.782 0.480 0.640
Na 0.332 0.742 0.255
Na 0.012 0.289 0.898
Tl 0.095 0.428 0.475
Tl 0.604 0.976 0.595
Tl 0.204 0.103 0.158
Tl 0.118 0.931 0.965
Tl 0.550 0.451 0.169
Tl 0.238 0.587 0.660
Ag 0.149 0.752 0.816
Ag 0.420 0.066 0.362
Ag 0.860 0.826 0.711
Ag 0.233 0.328 0.276
Ag 0.524 0.691 0.765
Ag 0.972 0.349 0.152
Hg 0.818 0.131 0.762
Hg 0.150 0.994 0.595
Hg 0.940 0.178 0.418
Hg 0.917 0.620 0.224
Hg 0.205 0.594 0.059
Hg 0.821 0.591 0.912
O 0.077 0.879 0.176
O 0.872 0.582 0.432
O 0.727 0.201 0.605
O 0.780 0.002 0.410
O 0.398 0.130 0.521
O 0.439 0.981 0.214
O 0.272 0.616 0.458
O 0.055 0.382 0.680
O 0.863 0.065 0.934
O 0.638 0.651 0.214
O 0.772 0.360 0.047
O 0.475 0.605 0.981
O 0.498 0.486 0.691
O 0.256 0.140 0.954
K has 4 to 6 O at 2.59–3.06 Å; Na has 3 or 4 O at 2.21–2.53 Å; Tl has 3 O at 2.22–2.38 Å; Ag has 0 to 4 O at 2.08–3.94 Å (uncounted ones from 3.00); Hg has 1 to 3 O at 2.00–2.62 Å (uncounted ones from 2.70); Ag–Ag contacts of 2.68–2.75 Å; Tl–Ag contacts of 2.70–2.74 Å; Ag–Hg contacts of 2.65–2.73 Å.

The relaxation of K3Na2Tl3Ag3Hg3O7 on the coarser k-mesh, printed by the script:
step   energy/eV  volume/Å³  force/(eV/Å)  pressure/GPa  cycles
   1  -896.02489    791.634        0.2635         0.861       9
   2   -896.0011    807.562        0.2742             0      13
   3  -896.09761    795.648         0.111         0.025      14
   4  -896.10186    796.989        0.0309        -0.015      13

VASP's OSZICAR for K3Na2Tl3Ag3Hg3O7, on the final 3×3×2 k-mesh:
       N       E                     dE             d eps       ncg     rms          rms(c)
DAV:   1    -0.896276128220E+03   -0.89628E+03   -0.97371E+00  8024   0.179E+01    0.434E+00
DAV:   2    -0.896087913350E+03    0.18821E+00   -0.12627E+00  9824   0.826E+00    0.210E+00
DAV:   3    -0.896086573160E+03    0.13402E-02   -0.20752E-01 10064   0.243E+00    0.116E+00
DAV:   4    -0.896084781321E+03    0.17918E-02   -0.32856E-02  9328   0.126E+00    0.469E-01
DAV:   5    -0.896083974746E+03    0.80658E-03   -0.51982E-03  9984   0.487E-01    0.170E-01
DAV:   6    -0.896083999239E+03   -0.24493E-04   -0.14763E-03 10024   0.178E-01    0.148E-01
DAV:   7    -0.896083967623E+03    0.31615E-04   -0.12007E-04  7240   0.779E-02    0.804E-02
DAV:   8    -0.896083915760E+03    0.51863E-04   -0.45156E-05  5040   0.393E-02    0.913E-03
DAV:   9    -0.896083921131E+03   -0.53709E-05   -0.17074E-05  3776   0.284E-02
   1 F= -.89608392E+03 E0= -.89608392E+03  d E =-.484325E-15

Na2HgO2, as DFT relaxed it:
I4/mmm; a 3.347, b 3.347, c 13.242, α 90.0, β 90.0, γ 90.0
Na 4e 0.000 0.000 0.677
Hg 2a 0.000 0.000 0.000
O 4e 0.000 0.000 0.851
Na has 5 O at 2.30–2.40 Å; Hg has 2 O at 1.98 Å.

The relaxation of Na2HgO2 on the coarser k-mesh, printed by the script:
step  energy/eV  volume/Å³  force/(eV/Å)  pressure/GPa  cycles
   1   -73.0157     76.567        0.1333        -1.442       8
   2  -73.02547     75.045        0.1224        -0.499      12
   3  -73.02785     74.174        0.0039         0.153      12

VASP's OSZICAR for Na2HgO2, on the final 7×7×4 k-mesh:
       N       E                     dE             d eps       ncg     rms          rms(c)
DAV:   1    -0.730367700636E+02   -0.73037E+02   -0.76268E-01  4660   0.119E+01    0.135E+00
DAV:   2    -0.730283934913E+02    0.83766E-02   -0.53102E-02  6800   0.287E+00    0.761E-01
DAV:   3    -0.730263794518E+02    0.20140E-02   -0.45580E-03  6316   0.813E-01    0.212E-01
DAV:   4    -0.730259345898E+02    0.44486E-03   -0.39129E-04  6072   0.305E-01    0.367E-02
DAV:   5    -0.730258328689E+02    0.10172E-03   -0.41839E-05  6520   0.786E-02    0.160E-02
DAV:   6    -0.730257627722E+02    0.70097E-04   -0.37990E-06  4240   0.206E-02    0.756E-03
DAV:   7    -0.730257362096E+02    0.26563E-04   -0.14416E-06  3564   0.124E-02    0.188E-03
DAV:   8    -0.730257363989E+02   -0.18930E-06   -0.49586E-07  2868   0.103E-02
   1 F= -.73025736E+02 E0= -.73025736E+02  d E =-.114773E-48
